# More states and competing phases in DFT: Ba12Mg7Be2As6Cl24

DFT here is VASP in r²SCAN+rVV10.

MgCl2, as DFT relaxed it:
R-3m; a 3.616, b 3.616, c 17.506, α 90.0, β 90.0, γ 120.0
Mg 3a 0.000 0.000 0.000
Cl 6c 0.000 0.000 0.745
Mg has 6 Cl at 2.50 Å.

The relaxation of MgCl2 on the coarser k-mesh, printed by the script:
step  energy/eV  volume/Å³  force/(eV/Å)  pressure/GPa  cycles
   1  -22.14398     70.242        0.0063        -0.762       8
   2  -22.15046     68.841        0.0116         -0.55       8
   3  -22.15561     65.255        0.0065         0.191       8
   4  -22.15662     66.333        0.0014         0.028      10
   5  -22.15673     66.087        0.0001         0.066       8

VASP's OSZICAR for MgCl2, on the final 8×8×4 k-mesh:
       N       E                     dE             d eps       ncg     rms          rms(c)
DAV:   1    -0.221572553572E+02   -0.22157E+02   -0.58276E-01  3600   0.292E+00    0.103E+00
DAV:   2    -0.221570283883E+02    0.22697E-03   -0.74570E-03  5008   0.364E-01    0.665E-01
DAV:   3    -0.221568796996E+02    0.14869E-03   -0.29090E-03  4336   0.161E-01    0.404E-02
DAV:   4    -0.221568504506E+02    0.29249E-04   -0.14544E-04  4496   0.431E-02    0.238E-02
DAV:   5    -0.221568507188E+02   -0.26822E-06   -0.26609E-05  4976   0.175E-02    0.110E-02
DAV:   6    -0.221568523225E+02   -0.16037E-05   -0.13520E-06  4368   0.534E-03    0.684E-03
DAV:   7    -0.221568532349E+02   -0.91238E-06   -0.40852E-07  4624   0.303E-03    0.157E-03
DAV:   8    -0.221568533594E+02   -0.12450E-06   -0.61329E-08  2912   0.735E-04
   1 F= -.22156853E+02 E0= -.22156853E+02  d E =-.213384E-22

BaCl2, as DFT relaxed it:
Fm-3m; a 7.288, b 7.288, c 7.288, α 90.0, β 90.0, γ 90.0
Ba 4a 0.000 0.000 0.000
Cl 8c 0.250 0.250 0.750
Ba has 8 Cl at 3.16 Å.

The relaxation of BaCl2 on the coarser k-mesh, printed by the script:
step  energy/eV  volume/Å³  force/(eV/Å)  pressure/GPa  cycles
   1  -47.81908     98.719             0        -0.555       9
   2  -47.82247     96.758             0         0.109       9

VASP's OSZICAR for BaCl2, on the final 6×6×6 k-mesh:
       N       E                     dE             d eps       ncg     rms          rms(c)
DAV:   1    -0.478250515621E+02   -0.47825E+02   -0.67438E-01  1152   0.462E+00    0.105E+00
DAV:   2    -0.478232395757E+02    0.18120E-02   -0.18151E-02  1680   0.826E-01    0.726E-01
DAV:   3    -0.478224560941E+02    0.78348E-03   -0.62221E-03  1632   0.367E-01    0.147E-01
DAV:   4    -0.478224384956E+02    0.17599E-04   -0.62239E-04  1360   0.116E-01    0.835E-02
DAV:   5    -0.478224723285E+02   -0.33833E-04   -0.83353E-05  1424   0.427E-02    0.217E-02
DAV:   6    -0.478224733039E+02   -0.97539E-06   -0.15471E-05  1552   0.149E-02    0.116E-02
DAV:   7    -0.478224761639E+02   -0.28600E-05   -0.22950E-06  1408   0.883E-03    0.473E-03
DAV:   8    -0.478224756910E+02    0.47293E-06   -0.18496E-07  1088   0.241E-03
   1 F= -.47822476E+02 E0= -.47822476E+02  d E =-.112808E-16

BeAs2, as DFT relaxed it:
C2/c; a 10.747, b 10.738, c 8.269, α 90.0, β 108.8, γ 90.0
Be 8f 0.670 0.439 0.923
Be 8f 0.917 0.686 0.923
As 4e 0.000 0.949 0.250
As 8f 0.261 0.688 0.249
As 4e 0.000 0.426 0.250
As 8f 0.079 0.812 0.069
As 8f 0.831 0.563 0.072
Be has 4 As at 2.20–2.27 Å; As–As contacts of 2.43–2.44 Å.

The relaxation of BeAs2 on the coarser k-mesh, printed by the script:
step   energy/eV  volume/Å³  force/(eV/Å)  pressure/GPa  cycles
   1  -268.62877    457.102        0.1119        -0.979      10
   2  -268.63654    448.021        0.1297         0.575      10
   3  -268.68254    451.218        0.0188         0.144      10
   4  -268.68264    452.081        0.0018        -0.184      12
   5  -268.68292    451.537        0.0039        -0.096      11

VASP's OSZICAR for BeAs2, on the final 3×3×3 k-mesh:
       N       E                     dE             d eps       ncg     rms          rms(c)
DAV:   1    -0.269195483923E+03   -0.26920E+03   -0.69930E+00  3376   0.129E+01    0.198E+00
DAV:   2    -0.269163720329E+03    0.31764E-01   -0.23349E-01  3736   0.633E+00    0.111E+00
DAV:   3    -0.269157350838E+03    0.63695E-02   -0.96280E-02  3944   0.278E+00    0.241E-01
DAV:   4    -0.269158951263E+03   -0.16004E-02   -0.25366E-02  3472   0.215E+00    0.156E-01
DAV:   5    -0.269159080358E+03   -0.12910E-03   -0.37458E-03  4512   0.126E+00    0.531E-02
DAV:   6    -0.269159238219E+03   -0.15786E-03   -0.20364E-03  3528   0.538E-01    0.235E-02
DAV:   7    -0.269159271893E+03   -0.33675E-04   -0.59218E-04  3480   0.311E-01    0.111E-02
DAV:   8    -0.269159270018E+03    0.18757E-05   -0.11937E-04  2936   0.205E-01    0.424E-03
DAV:   9    -0.269159283683E+03   -0.13665E-04   -0.10311E-04  2696   0.869E-02    0.322E-03
DAV:  10    -0.269159286076E+03   -0.23928E-05   -0.14157E-05  2304   0.463E-02
   1 F= -.26915929E+03 E0= -.26915929E+03  d E =-.169494E-13

Ba2MgCl6, as DFT relaxed it:
P21/c; a 6.548, b 7.866, c 11.407, α 90.0, β 123.0, γ 90.0
Ba 4e 0.216 0.600 0.259
Mg 2d 0.500 0.500 0.000
Cl 4e 0.665 0.021 0.751
Cl 4e 0.291 0.287 0.453
Cl 4e 0.860 0.337 0.042
Ba has 9 Cl at 3.09–3.68 Å; Mg has 6 Cl at 2.46–2.54 Å.

The relaxation of Ba2MgCl6 on the coarser k-mesh, printed by the script:
step   energy/eV  volume/Å³  force/(eV/Å)  pressure/GPa  cycles
   1  -235.61244    510.881        0.0449        -0.731       9
   2  -235.65355    500.722        0.0448        -0.278      10
   3  -235.67061     492.89        0.0123         0.052      10

VASP's OSZICAR for Ba2MgCl6, on the final 4×3×3 k-mesh:
       N       E                     dE             d eps       ncg     rms          rms(c)
DAV:   1    -0.235660580493E+03   -0.23566E+03   -0.37533E+00  2608   0.899E+00    0.233E+00
DAV:   2    -0.235677259295E+03   -0.16679E-01   -0.23818E-01  4024   0.288E+00    0.189E+00
DAV:   3    -0.235671480559E+03    0.57787E-02   -0.45788E-02  3544   0.736E-01    0.216E-01
DAV:   4    -0.235671576897E+03   -0.96338E-04   -0.63512E-03  3344   0.367E-01    0.155E-01
DAV:   5    -0.235671544353E+03    0.32544E-04   -0.10663E-03  3768   0.136E-01    0.885E-02
DAV:   6    -0.235671582125E+03   -0.37772E-04   -0.12665E-04  3592   0.402E-02    0.718E-02
DAV:   7    -0.235671596225E+03   -0.14100E-04   -0.23497E-05  2664   0.264E-02    0.221E-02
DAV:   8    -0.235671584676E+03    0.11549E-04   -0.11877E-05  2464   0.176E-02    0.709E-03
DAV:   9    -0.235671586086E+03   -0.14095E-05   -0.33091E-06  1696   0.178E-02
   1 F= -.23567159E+03 E0= -.23567159E+03  d E =-.385547E-16
